# HSE06 under pressure for F2-1: CrGaPRu3O9

Its self-consistent runs, the preliminary ones and those for corrections included. Energies and band edges depend on the cutoff and k-points, and different programs and functionals share no zero. A gap that is reported also takes in k-points off these meshes
| Program | Functional | Cutoff (eV) | Cell | Å³/atom | k-points | Energy (eV) | Band edges on its mesh (eV) | Pressure (GPa) | Largest force (eV/Å) |
| --- | --- | --- | --- | --- | --- | --- | --- | --- | --- |
| Our DFT code | r2scan+rvv10 (spin) | 500 | Ga4Cr4Ru12P4O36 | 10.643 | 38 | −122848.21654 | 12.3939 12.8489 | −0.144 | 0.0013 |
| Our DFT code | r2scan+rvv10 (spin) | 500 | Ga4Cr4Ru12P4O36 | 10.750 | 38 | −122848.16040 | 12.2000 12.6538 | −1.670 | 0.0013 |
| Our DFT code | r2scan+rvv10 (spin) | 500 | Ga4Cr4Ru12P4O36 | 10.750 | 38 | −122848.15311 | 12.2187 12.6526 | −1.745 | 0.0009 |
| Our DFT code | r2scan+rvv10 (spin) | 500 | Ga4Cr4Ru12P4O36 | 10.750 | 38 | −122848.15804 | 12.1953 12.6526 | −1.703 | 0.0020 |
| Our DFT code | r2scan+rvv10 (spin) | 500 | Ga4Cr4Ru12P4O36 | 10.643 | 38 | −122848.17725 | 12.3838 12.8393 | −0.814 | 0.0017 |
| Our DFT code | r2scan+rvv10 (spin) | 500 | Ga4Cr4Ru12P4O36 | 10.643 | 38 | −122848.18864 | 12.4245 12.8584 | 0.255 | 0.0012 |
| Our DFT code | r2scan+rvv10 (spin) | 500 | Ga4Cr4Ru12P4O36 | 10.643 | 38 | −122848.18515 | 12.3837 12.8435 | −0.098 | 0.0016 |
| Our DFT code | r2scan+rvv10 (spin) | 500 | Ga4Cr4Ru12P4O36 | 10.432 | 38 | −122848.12005 | 12.7521 13.2340 | 2.549 | 0.0012 |
| Our DFT code | r2scan+rvv10 (spin) | 500 | Ga4Cr4Ru12P4O36 | 10.858 | 38 | −122848.11109 | 12.0378 12.4716 | −2.506 | 0.0023 |
| Our DFT code | hse06 (spin) | 500 | Ga4Cr4Ru12P4O36 | 10.643 | 6 | −122646.65475 | 11.4570 12.9401 |  |  |
| Our DFT code | r2scan+rvv10 (spin) | 500 | Ga4Cr4Ru12P4O36 | 10.432 | 38 | −122848.12005 | 12.7521 13.2340 |  |  |
| Our DFT code | r2scan+rvv10 (spin) | 500 | Ga4Cr4Ru12P4O36 | 10.643 | 38 | −122848.21654 | 12.3939 12.8489 |  |  |
| Our DFT code | r2scan+rvv10 (spin) | 500 | Ga4Cr4Ru12P4O36 | 10.858 | 38 | −122848.11109 | 12.0378 12.4716 |  |  |
| Our DFT code | hse06 (spin) | 500 | Ga4Cr4Ru12P4O36 | 10.432 | 6 | −122646.41458 | 11.8102 13.3142 |  |  |
| Our DFT code | hse06 (spin) | 500 | Ga4Cr4Ru12P4O36 | 10.643 | 6 | −122646.66875 | 11.4573 12.9391 |  |  |
| Our DFT code | hse06 (spin) | 500 | Ga4Cr4Ru12P4O36 | 10.858 | 6 | −122646.72948 | 11.1098 12.5692 |  |  |
